# Thermodynamic integration for F1-1: Sc2SnI8

Its self-consistent runs, the preliminary ones and those for corrections included. Energies and band edges depend on the cutoff and k-points, and different programs and functionals share no zero
| Program | Functional | Cutoff (eV) | Cell | Å³/atom | k-points | Energy (eV) | Pressure (GPa) | Largest force (eV/Å) |
| --- | --- | --- | --- | --- | --- | --- | --- | --- |
| VASP | r2scan+rvv10 | 600 | Sc4Sn2I16 | 39.310 | 7 | −518.40690 | −0.034 | 0.0279 |
| VASP | r2scan+rvv10 | 600 | Sc4Sn2I16 | 49.977 | 4 | −511.54446 | 0.143 | 3.4675 |
| VASP | r2scan+rvv10 | 600 | Sc8Sn4I32 | 49.711 | 2 | −1019.71387 | 0.298 | 3.0254 |
| VASP | r2scan+rvv10 | 600 | Sc8Sn4I32 | 57.350 | 2 | −1014.05377 | −0.365 | 2.5303 |
| VASP | r2scan+rvv10 | 600 | Sc8Sn4I32 | 40.629 | 2 | −1034.91080 | 0.094 | 1.0865 |
| VASP | r2scan+rvv10 | 600 | Sc4Sn2I16 | 53.906 | 4 | −506.09418 | −0.456 | 4.3374 |
| VASP | r2scan+rvv10 | 600 | Sc8Sn4I32 | 55.188 | 2 | −1017.12436 | −0.526 | 2.1097 |
| VASP | r2scan+rvv10 | 600 | Sc8Sn4I32 | 43.609 | 2 | −1027.87209 | −0.326 | 2.2647 |
| VASP | r2scan+rvv10 | 600 | Sc8Sn4I32 | 43.732 | 2 | −1030.13225 | 0.141 | 3.2853 |
| VASP | r2scan+rvv10 | 600 | Sc4Sn2I16 | 52.629 | 4 | −509.75232 | 0.263 | 2.4632 |
| VASP | r2scan+rvv10 | 600 | Sc8Sn4I32 | 43.100 | 2 | −1032.51587 | −0.993 | 1.3854 |
| VASP | r2scan+rvv10 | 600 | Sc8Sn4I32 | 40.980 | 2 | −1034.72479 | −0.236 | 1.1481 |
| VASP | r2scan+rvv10 | 600 | Sc8Sn4I32 | 40.880 | 2 | −1031.67446 | −0.008 | 2.5733 |
| VASP | r2scan+rvv10 | 600 | Sc4Sn2I16 | 61.158 | 4 | −506.20067 | −1.500 | 3.1874 |
